# More states and competing phases in DFT: Ba3Sr2PbSe6O18

DFT here is VASP in r²SCAN+rVV10.

Sr2PbSe3O9, as DFT relaxed it:
P-1; a 8.488, b 8.941, c 12.710, α 98.5, β 99.2, γ 102.7
Sr 2i 0.782 0.828 0.519
Sr 2i 0.551 0.672 0.151
Sr 2i 0.113 0.829 0.180
Sr 2i 0.886 0.669 0.815
Pb 2i 0.457 0.822 0.851
Pb 2i 0.213 0.680 0.484
Se 2i 0.148 0.965 0.700
Se 2i 0.189 0.536 0.968
Se 2i 0.471 0.962 0.364
Se 2i 0.519 0.535 0.637
Se 2i 0.814 0.964 0.030
Se 2i 0.859 0.538 0.303
O 2i 0.509 0.843 0.622
O 2i 0.839 0.661 0.049
O 2i 0.778 0.904 0.892
O 2i 0.558 0.589 0.776
O 2i 0.714 0.589 0.614
O 2i 0.619 0.908 0.052
O 2i 0.824 0.838 0.282
O 2i 0.160 0.657 0.709
O 2i 0.112 0.916 0.561
O 2i 0.897 0.602 0.440
O 2i 0.052 0.597 0.278
O 2i 0.952 0.909 0.721
O 2i 0.151 0.840 0.960
O 2i 0.518 0.662 0.376
O 2i 0.438 0.903 0.227
O 2i 0.219 0.589 0.105
O 2i 0.387 0.592 0.948
O 2i 0.275 0.904 0.386
Sr has 8 or 9 O at 2.58–3.07 Å; Pb has 8 O at 2.51–3.03 Å; Se has 3 O at 1.70–1.72 Å.

The relaxation of Sr2PbSe3O9 on the coarser k-mesh, printed by the script:
step   energy/eV  volume/Å³  force/(eV/Å)  pressure/GPa  cycles
   1  -863.82416    906.957        0.6667         1.845      11
   2   -863.7948    925.204        0.6651         0.691      12
   3  -863.93344    912.095        0.0418         0.016      12
   4  -863.92593    912.201        0.0851        -0.113      13
   5  -863.93813    912.025        0.0202        -0.001      17

VASP's OSZICAR for Sr2PbSe3O9, on the final 3×3×2 k-mesh:
       N       E                     dE             d eps       ncg     rms          rms(c)
DAV:   1    -0.864013116904E+03   -0.86401E+03   -0.89643E+00  8820   0.153E+01    0.225E+01
DAV:   2    -0.863975487361E+03    0.37630E-01   -0.12165E+00  9750   0.547E+00    0.139E+01
DAV:   3    -0.863959193840E+03    0.16294E-01   -0.40713E-01 10500   0.363E+00    0.253E+00
DAV:   4    -0.863941429600E+03    0.17764E-01   -0.12773E-01  8550   0.209E+00    0.132E+00
DAV:   5    -0.863942739900E+03   -0.13103E-02   -0.33276E-02  9525   0.561E-01    0.235E-01
DAV:   6    -0.863942142854E+03    0.59705E-03   -0.40654E-03 10740   0.318E-01    0.388E-01
DAV:   7    -0.863942115338E+03    0.27517E-04   -0.11635E-03  8235   0.117E-01    0.780E-02
DAV:   8    -0.863942066702E+03    0.48636E-04   -0.21993E-04  8685   0.115E-01    0.435E-02
DAV:   9    -0.863942069062E+03   -0.23600E-05   -0.14257E-04  7545   0.464E-02
   1 F= -.86394207E+03 E0= -.86394207E+03  d E =-.107454E-35

SrPbSe2O6, as DFT relaxed it:
P21/c; a 12.521, b 5.491, c 8.952, α 90.0, β 93.4, γ 90.0
Sr 4e 0.649 0.260 0.249
Pb 4e 0.850 0.732 0.997
Se 4e 0.919 0.239 0.755
Se 4e 0.576 0.739 0.007
O 4e 0.834 0.481 0.766
O 4e 0.669 0.514 0.988
O 4e 0.830 0.005 0.771
O 4e 0.654 0.993 0.003
O 4e 0.938 0.274 0.069
O 4e 0.554 0.711 0.192
Sr has 8 O at 2.60–2.78 Å; Pb has 8 O at 2.49–2.89 Å; Se has 3 O at 1.70–1.71 Å.

The relaxation of SrPbSe2O6 on the coarser k-mesh, printed by the script:
step   energy/eV  volume/Å³  force/(eV/Å)  pressure/GPa  cycles
   1  -617.55993    611.837        0.6521         1.912      10
   2  -617.53852    624.147        0.6342          0.93      13
   3  -617.62147    615.997        0.0917        -0.174      12
   4  -617.59235    613.216        0.3681         -0.41      12
   5  -617.64014    615.362        0.0482         0.038      12
   6  -617.64193    614.431        0.0341         0.022      12

VASP's OSZICAR for SrPbSe2O6, on the final 4×3×2 k-mesh:
       N       E                     dE             d eps       ncg     rms          rms(c)
DAV:   1    -0.617640163136E+03   -0.61764E+03   -0.62362E+00  6728   0.168E+01    0.163E+01
DAV:   2    -0.617663062516E+03   -0.22899E-01   -0.68955E-01  7956   0.395E+00    0.102E+01
DAV:   3    -0.617661536645E+03    0.15259E-02   -0.19816E-01  8392   0.276E+00    0.286E+00
DAV:   4    -0.617650034833E+03    0.11502E-01   -0.59485E-02  7824   0.133E+00    0.489E-01
DAV:   5    -0.617650158769E+03   -0.12394E-03   -0.16241E-02  8536   0.455E-01    0.149E-01
DAV:   6    -0.617649850787E+03    0.30798E-03   -0.10190E-03  8414   0.225E-01    0.327E-01
DAV:   7    -0.617649742656E+03    0.10813E-03   -0.55195E-04  7616   0.136E-01    0.396E-02
DAV:   8    -0.617649734317E+03    0.83390E-05   -0.19572E-04  7174   0.709E-02    0.170E-02
DAV:   9    -0.617649726885E+03    0.74321E-05   -0.21623E-05  3968   0.309E-02
   1 F= -.61764973E+03 E0= -.61764973E+03  d E =-.162516E-15

Ba5SrSe6O18, as DFT relaxed it:
P-1; a 6.751, b 12.131, c 13.591, α 109.7, β 101.5, γ 96.2
Ba 2i 0.718 0.873 0.009
Ba 2i 0.614 0.123 0.321
Ba 2i 0.052 0.873 0.346
Ba 2i 0.447 0.623 0.159
Ba 2i 0.887 0.377 0.182
Sr 2i 0.205 0.372 0.507
Se 2i 0.261 0.871 0.101
Se 2i 0.075 0.125 0.233
Se 2i 0.597 0.872 0.438
Se 2i 0.903 0.623 0.065
Se 2i 0.427 0.378 0.276
Se 2i 0.763 0.376 0.597
O 2i 0.350 0.755 0.024
O 2i 0.991 0.243 0.313
O 2i 0.348 0.870 0.227
O 2i 0.985 0.129 0.108
O 2i 0.758 0.989 0.436
O 2i 0.575 0.010 0.896
O 2i 0.688 0.753 0.366
O 2i 0.815 0.741 0.141
O 2i 0.184 0.377 0.062
O 2i 0.313 0.122 0.434
O 2i 0.093 0.993 0.772
O 2i 0.516 0.262 0.198
O 2i 0.147 0.620 0.275
O 2i 0.859 0.260 0.523
O 2i 0.508 0.632 0.600
O 2i 0.264 0.494 0.937
O 2i 0.074 0.507 0.405
O 2i 0.603 0.496 0.289
Ba has 9 O at 2.74–3.12 Å; Sr has 8 O at 2.59–3.08 Å; Se has 3 O at 1.70–1.71 Å.

The relaxation of Ba5SrSe6O18 on the coarser k-mesh, printed by the script:
step   energy/eV  volume/Å³  force/(eV/Å)  pressure/GPa  cycles
   1  -817.00508   1001.503        0.6608         1.673       9
   2  -816.98988   1018.169        0.6557         0.811      11
   3  -817.10783   1008.554        0.0402        -0.066      12
   4  -817.10712    1008.22         0.077        -0.086      11
   5  -817.11538   1008.103         0.018        -0.017      11

VASP's OSZICAR for Ba5SrSe6O18, on the final 4×2×2 k-mesh:
       N       E                     dE             d eps       ncg     rms          rms(c)
DAV:   1    -0.817119871550E+03   -0.81712E+03   -0.11162E+01  8870   0.158E+01    0.106E+01
DAV:   2    -0.817164940270E+03   -0.45069E-01   -0.94053E-01 11130   0.360E+00    0.607E+00
DAV:   3    -0.817153345857E+03    0.11594E-01   -0.27473E-01 10680   0.171E+00    0.958E-01
DAV:   4    -0.817141934811E+03    0.11411E-01   -0.60760E-02 10110   0.981E-01    0.467E-01
DAV:   5    -0.817141870644E+03    0.64167E-04   -0.17791E-02 11480   0.420E-01    0.162E-01
DAV:   6    -0.817141881423E+03   -0.10779E-04   -0.84716E-04 10450   0.133E-01    0.108E-01
DAV:   7    -0.817141972937E+03   -0.91514E-04   -0.20845E-04  9890   0.449E-02    0.311E-02
DAV:   8    -0.817141956567E+03    0.16370E-04   -0.24628E-05  5440   0.383E-02
   1 F= -.81714196E+03 E0= -.81714196E+03  d E =-.997779E-27

BaSr4PbSe6O18, as DFT relaxed it:
P1; a 8.721, b 10.522, c 10.526, α 104.3, β 94.6, γ 94.3
Ba 0.910 0.365 0.296
Ba 0.421 0.302 0.371
Sr 0.574 0.700 0.628
Sr 0.092 0.635 0.704
Sr 0.592 0.637 0.204
Sr 0.072 0.695 0.117
Sr 0.922 0.302 0.870
Sr 0.408 0.365 0.794
Sr 0.261 0.970 0.546
Sr 0.738 0.028 0.463
Pb 0.236 0.033 0.952
Pb 0.754 0.964 0.045
Se 0.260 0.612 0.403
Se 0.421 0.935 0.231
Se 0.243 0.392 0.092
Se 0.406 0.723 0.926
Se 0.589 0.274 0.064
Se 0.754 0.608 0.897
Se 0.575 0.061 0.771
Se 0.744 0.393 0.605
Se 0.923 0.938 0.732
Se 0.087 0.273 0.572
Se 0.909 0.731 0.433
Se 0.069 0.055 0.266
O 0.044 0.937 0.121
O 0.613 0.397 0.207
O 0.222 0.764 0.939
O 0.214 0.274 0.946
O 0.606 0.893 0.220
O 0.333 0.797 0.260
O 0.442 0.042 0.383
O 0.341 0.517 0.047
O 0.838 0.804 0.770
O 0.444 0.573 0.387
O 0.834 0.521 0.557
O 0.063 0.443 0.103
O 0.382 0.605 0.781
O 0.948 0.055 0.878
O 0.563 0.441 0.619
O 0.555 0.946 0.623
O 0.937 0.564 0.883
O 0.666 0.477 0.940
O 0.779 0.723 0.046
O 0.658 0.195 0.730
O 0.179 0.482 0.453
O 0.773 0.234 0.048
O 0.146 0.189 0.220
O 0.388 0.101 0.780
O 0.718 0.272 0.461
O 0.285 0.730 0.549
O 0.883 0.091 0.281
O 0.889 0.625 0.281
O 0.269 0.223 0.563
O 0.989 0.148 0.618
O 0.114 0.392 0.716
O 0.998 0.870 0.405
O 0.508 0.147 0.117
O 0.109 0.898 0.721
O 0.494 0.851 0.878
O 0.724 0.771 0.446
Ba has 9 O at 2.76–2.99 Å; Sr has 7 or 9 O at 2.56–3.09 Å; Pb has 7 or 8 O at 2.54–3.01 Å; Se has 3 O at 1.70–1.72 Å.

The relaxation of BaSr4PbSe6O18 on the coarser k-mesh, printed by the script:
step   energy/eV  volume/Å³  force/(eV/Å)  pressure/GPa  cycles
   1  -816.81105    924.259        0.6943         1.766      11
   2   -816.7739    942.849        0.6826         0.671      11
   3  -816.91809      928.6        0.0549         -0.01      12
   4  -816.90562     928.22        0.1259        -0.062      12
   5  -816.92329    928.664        0.0281         0.012      17

VASP's OSZICAR for BaSr4PbSe6O18, on the final 3×3×3 k-mesh:
       N       E                     dE             d eps       ncg     rms          rms(c)
DAV:   1    -0.817069129456E+03   -0.81707E+03   -0.93905E+00 12600   0.157E+01    0.245E+01
DAV:   2    -0.816999417511E+03    0.69712E-01   -0.15845E+00 12690   0.579E+00    0.147E+01
DAV:   3    -0.816939974327E+03    0.59443E-01   -0.44002E-01 14580   0.406E+00    0.237E+00
DAV:   4    -0.816926342888E+03    0.13631E-01   -0.15446E-01 11805   0.193E+00    0.139E+00
DAV:   5    -0.816923590618E+03    0.27523E-02   -0.31080E-02 13050   0.622E-01    0.362E-01
DAV:   6    -0.816923642976E+03   -0.52358E-04   -0.70056E-03 14415   0.324E-01    0.470E-01
DAV:   7    -0.816923277115E+03    0.36586E-03   -0.12501E-03 13125   0.155E-01    0.138E-01
DAV:   8    -0.816923213479E+03    0.63636E-04   -0.54977E-04 13410   0.133E-01    0.293E-02
DAV:   9    -0.816923215191E+03   -0.17126E-05   -0.13112E-04 11445   0.450E-02
   1 F= -.81692322E+03 E0= -.81692322E+03  d E =-.128380E-38

Sr2Se3O8, as DFT relaxed it:
P-1; a 5.698, b 8.408, c 9.107, α 92.9, β 96.4, γ 99.0
Sr 2i 0.299 0.169 0.963
Sr 2i 0.241 0.958 0.351
Se 2i 0.831 0.194 0.241
Se 2i 0.209 0.558 0.179
Se 2i 0.296 0.336 0.585
O 2i 0.543 0.799 0.475
O 2i 0.852 0.757 0.286
O 2i 0.520 0.481 0.699
O 2i 0.702 0.251 0.864
O 2i 0.759 0.556 0.968
O 2i 0.088 0.865 0.589
O 2i 0.442 0.920 0.817
O 2i 0.995 0.912 0.857
Sr has 7 or 8 O at 2.44–2.70 Å; Se has 3 O at 1.65–1.88 Å.

The relaxation of Sr2Se3O8 on the coarser k-mesh, printed by the script:
step   energy/eV  volume/Å³  force/(eV/Å)  pressure/GPa  cycles
   1  -302.26583    443.891        0.1703        -0.702      10
   2  -302.30716    435.047        0.1843        -0.215      17
   3  -302.32395    425.964        0.1147         0.188      13
   4  -302.32902    425.525        0.1215        -0.144      11
   5  -302.33779    426.253        0.0791        -0.032      14
   6  -302.33938    427.764        0.1268         0.048      13
   7  -302.34123    427.204        0.0343         0.031      14

VASP's OSZICAR for Sr2Se3O8, on the final 4×3×3 k-mesh:
       N       E                     dE             d eps       ncg     rms          rms(c)
DAV:   1    -0.302397585082E+03   -0.30240E+03   -0.40783E+00  5936   0.123E+01    0.185E+01
DAV:   2    -0.302369438071E+03    0.28147E-01   -0.44611E-01  6720   0.362E+00    0.103E+01
DAV:   3    -0.302343526183E+03    0.25912E-01   -0.13074E-01  6832   0.256E+00    0.894E-01
DAV:   4    -0.302341967597E+03    0.15586E-02   -0.26720E-02  6664   0.112E+00    0.659E-01
DAV:   5    -0.302341546270E+03    0.42133E-03   -0.59165E-03  7000   0.338E-01    0.107E-01
DAV:   6    -0.302341463070E+03    0.83201E-04   -0.77123E-04  7392   0.219E-01    0.201E-01
DAV:   7    -0.302341477286E+03   -0.14217E-04   -0.24046E-04  6312   0.750E-02    0.659E-02
DAV:   8    -0.302341493458E+03   -0.16171E-04   -0.59060E-05  6136   0.682E-02    0.429E-02
DAV:   9    -0.302341498975E+03   -0.55176E-05   -0.13915E-05  3808   0.213E-02
   1 F= -.30234150E+03 E0= -.30234150E+03  d E =-.808568E-36

Ba2Se3O8, as DFT relaxed it:
P-1; a 5.925, b 8.699, c 9.594, α 90.3, β 96.5, γ 99.2
Ba 2i 0.297 0.185 0.958
Ba 2i 0.245 0.961 0.357
Se 2i 0.827 0.190 0.228
Se 2i 0.223 0.557 0.203
Se 2i 0.293 0.345 0.577
O 2i 0.551 0.784 0.476
O 2i 0.858 0.749 0.302
O 2i 0.504 0.478 0.691
O 2i 0.709 0.258 0.845
O 2i 0.752 0.548 0.935
O 2i 0.102 0.863 0.605
O 2i 0.437 0.919 0.821
O 2i 0.005 0.913 0.859
Ba has 7 or 8 O at 2.60–2.93 Å; Se has 3 O at 1.65–1.88 Å.

The relaxation of Ba2Se3O8 on the coarser k-mesh, printed by the script:
step   energy/eV  volume/Å³  force/(eV/Å)  pressure/GPa  cycles
   1  -332.68932    510.808        0.1701        -0.631       9
   2  -332.73984    500.635        0.1891        -0.242      10
   3  -332.78573    488.656        0.0978         0.014      11
   4  -332.78767    483.142         0.304        -0.167      10
   5  -332.79726    484.861        0.0364         0.018      11

VASP's OSZICAR for Ba2Se3O8, on the final 4×3×3 k-mesh:
       N       E                     dE             d eps       ncg     rms          rms(c)
DAV:   1    -0.332797719181E+03   -0.33280E+03   -0.42604E+00  5880   0.151E+01    0.155E+00
DAV:   2    -0.332812593395E+03   -0.14874E-01   -0.44875E-01  7592   0.398E+00    0.111E+00
DAV:   3    -0.332802872894E+03    0.97205E-02   -0.68322E-02  7144   0.128E+00    0.477E-01
DAV:   4    -0.332801544000E+03    0.13289E-02   -0.12503E-02  6936   0.640E-01    0.174E-01
DAV:   5    -0.332801631631E+03   -0.87631E-04   -0.19586E-03  7560   0.229E-01    0.800E-02
DAV:   6    -0.332801685688E+03   -0.54057E-04   -0.29639E-04  7112   0.884E-02    0.330E-02
DAV:   7    -0.332801697592E+03   -0.11904E-04   -0.58862E-05  6496   0.521E-02    0.116E-02
DAV:   8    -0.332801695363E+03    0.22288E-05   -0.80570E-06  3904   0.224E-02
   1 F= -.33280170E+03 E0= -.33280170E+03  d E =-.263436E-15

PbSe2O5, as DFT relaxed it:
P21/c; a 4.497, b 9.443, c 12.326, α 90.0, β 111.2, γ 90.0
Pb 4e 0.555 0.457 0.845
Se 4e 0.094 0.752 0.884
Se 4e 0.845 0.644 0.577
O 4e 0.820 0.346 0.475
O 4e 0.770 0.410 0.057
O 4e 0.023 0.958 0.193
O 4e 0.879 0.808 0.632
O 4e 0.301 0.234 0.657
Pb has 6 O at 2.49–2.83 Å; Se has 3 O at 1.67–1.87 Å.

The relaxation of PbSe2O5 on the coarser k-mesh, printed by the script:
step   energy/eV  volume/Å³  force/(eV/Å)  pressure/GPa  cycles
   1  -483.56348    525.483        0.2134        -1.223       8
   2  -483.65582    515.038           0.2        -0.947      11
   3  -483.77037    499.615        0.1354        -0.476      11
   4  -483.80318     486.63        0.0505         0.058      11
   5  -483.80514    486.972        0.0408        -0.009      11
   6  -483.80605    487.877        0.0159         0.014      10

VASP's OSZICAR for PbSe2O5, on the final 5×3×2 k-mesh:
       N       E                     dE             d eps       ncg     rms          rms(c)
DAV:   1    -0.483775650910E+03   -0.48378E+03   -0.39536E+00  4294   0.164E+01    0.160E+00
DAV:   2    -0.483778767094E+03   -0.31162E-02   -0.57458E-01  6341   0.488E+00    0.924E-01
DAV:   3    -0.483777842102E+03    0.92499E-03   -0.54449E-02  6004   0.112E+00    0.490E-01
DAV:   4    -0.483778312437E+03   -0.47033E-03   -0.82432E-03  6215   0.667E-01    0.156E-01
DAV:   5    -0.483778312329E+03    0.10724E-06   -0.12668E-03  6144   0.254E-01    0.383E-02
DAV:   6    -0.483778364293E+03   -0.51963E-04   -0.32393E-04  6022   0.856E-02    0.240E-02
DAV:   7    -0.483778369346E+03   -0.50533E-05   -0.14555E-05  2944   0.420E-02
   1 F= -.48377837E+03 E0= -.48377837E+03  d E =-.153736-122

Pb3SeO6, as DFT relaxed it:
P-1; a 5.765, b 7.281, c 8.290, α 102.2, β 90.6, γ 93.0
Pb 2i 0.742 0.608 0.412
Pb 2i 0.249 0.916 0.619
Pb 2i 0.236 0.790 0.161
Se 2i 0.278 0.303 0.138
O 2i 0.079 0.463 0.178
O 2i 0.464 0.584 0.850
O 2i 0.994 0.833 0.379
O 2i 0.261 0.174 0.282
O 2i 0.493 0.821 0.382
O 2i 0.235 0.164 0.955
Pb has 3 or 4 O at 2.20–2.56 Å; Se has 4 O at 1.64–1.67 Å.

The relaxation of Pb3SeO6 on the coarser k-mesh, printed by the script:
step   energy/eV  volume/Å³  force/(eV/Å)  pressure/GPa  cycles
   1  -454.27686    351.855        0.0953         -0.81       8
   2  -454.31527    344.857        0.1113        -0.234      12
   3   -454.3304     339.36        0.0701         0.168      11
   4  -454.33376    338.181        0.0876         0.189      11
   5  -454.33817    340.137        0.0291         -0.13      12
   6   -454.3402    340.086        0.0288         0.067      11
   7  -454.34079    339.606        0.0132         0.058      11

VASP's OSZICAR for Pb3SeO6, on the final 4×3×3 k-mesh:
       N       E                     dE             d eps       ncg     rms          rms(c)
DAV:   1    -0.454371074959E+03   -0.45437E+03   -0.29747E+00  5584   0.175E+01    0.159E+00
DAV:   2    -0.454341659967E+03    0.29415E-01   -0.39117E-01  7424   0.511E+00    0.750E-01
DAV:   3    -0.454341349222E+03    0.31074E-03   -0.54166E-02  7376   0.184E+00    0.425E-01
DAV:   4    -0.454342055450E+03   -0.70623E-03   -0.55639E-03  7704   0.683E-01    0.188E-01
DAV:   5    -0.454342271494E+03   -0.21604E-03   -0.16133E-03  7736   0.332E-01    0.580E-02
DAV:   6    -0.454342255783E+03    0.15711E-04   -0.31419E-04  7584   0.179E-01    0.195E-02
DAV:   7    -0.454342253303E+03    0.24804E-05   -0.44666E-05  5968   0.509E-02
   1 F= -.45434225E+03 E0= -.45434225E+03  d E =-.474689E-94
